# Phonons of GeSe2 in DFT: LiLaYGe3Se9Cl

Calculated with VASP (r²SCAN+rVV10) and phonopy.

## The displacements

| Run | Atom | Displacement (Å) | Energy above the undisplaced cell (meV) | Restoring force over displacement (eV/Å²) | Electronic steps |
| --- | --- | --- | --- | --- | --- |
| 1 | Ge 1 | 0.0092 −0.0092 −0.0152 | 2.54 | 12.436 | 12 |
| 2 | Se 17 | 0.0092 −0.0092 −0.0152 | 0.82 | 3.755 | 12 |
| 3 | Se 17 | −0.0200 0.0000 0.0000 | 1.43 | 7.266 | 12 |
| 4 | Ge 1 | −0.0092 0.0092 0.0152 | 2.63 | 13.232 | 12 |
| 5 | Se 17 | −0.0092 0.0092 0.0152 | 0.65 | 3.736 | 12 |
| 6 | Se 17 | 0.0200 0.0000 0.0000 | 1.43 | 7.228 | 10 |

## The run that the report quotes

```
DAV:   6    -0.682744268108E+03    0.25089E-03   -0.21353E-03  6800   0.325E-01    0.650E-02
DAV:   7    -0.682744266814E+03    0.12937E-05   -0.49563E-04  6616   0.403E-01    0.237E-02
DAV:   8    -0.682744257032E+03    0.97823E-05   -0.14695E-04  6384   0.992E-02    0.249E-02
DAV:   9    -0.682744262534E+03   -0.55016E-05   -0.48253E-05  4176   0.471E-02    0.200E-02
DAV:  10    -0.682744264433E+03   -0.18995E-05   -0.31237E-06  3184   0.156E-02    0.167E-02
DAV:  11    -0.682744269434E+03   -0.50007E-05   -0.25808E-06  3048   0.381E-02    0.372E-03
DAV:  12    -0.682744269508E+03   -0.74404E-07   -0.31322E-06  2864   0.268E-02
   1 F= -.68274427E+03 E0= -.68274427E+03  d E =-.292759E-17
```

```
  FREE ENERGIE OF THE ION-ELECTRON SYSTEM (eV)
  ---------------------------------------------------
  free  energy   TOTEN  =      -682.74426951 eV

  energy  without entropy=     -682.74426951  energy(sigma->0) =     -682.74426951
 POSITION                                       TOTAL-FORCE (eV/Angst)
 -----------------------------------------------------------------------------------
     -0.00918      2.91406     -2.39299         0.142804     -0.141894     -0.176132
     -5.80976      2.90488     -2.40821        -0.005174      0.001495     -0.000036
      0.00000      8.71464     -2.40821         0.000709      0.000597     -0.000028
     -5.80976      8.71464     -2.40821        -0.001060     -0.000093     -0.001631
      2.90488     -0.00000     -7.22463        -0.001427      0.005244      0.005997
     -2.90488     -0.00000     -7.22463        -0.000827      0.002254      0.001462
      2.90488      5.80976     -7.22463        -0.008460     -0.000703      0.004275
     -2.90488      5.80976     -7.22463         0.001508     -0.002303     -0.000343
     -2.90488      2.90488      0.00000        -0.028051     -0.022009      0.022490
     -8.71464      2.90488      0.00000        -0.004809     -0.010543      0.001389
     -2.90488      8.71464      0.00000        -0.000448      0.001393     -0.000565
     -8.71464      8.71464      0.00000        -0.003613     -0.000018      0.002194
      0.00000      0.00000     -4.81642        -0.001997      0.015420      0.015308
     -5.80976      0.00000     -4.81642         0.000205      0.000639      0.000273
      0.00000      5.80976     -4.81642         0.009748     -0.007534      0.008387
     -5.80976      5.80976     -4.81642        -0.001207      0.003795      0.001329
     -4.35732      1.46895     -1.20411         0.006920      0.010291      0.000180
    -10.16708      1.46895     -1.20411        -0.018647      0.040098     -0.003171
     -4.35732      7.27871     -1.20411         0.000005      0.007197      0.000750
    -10.16708      7.27871     -1.20411         0.001714      0.007411     -0.000862
     -1.45244     -1.43593     -6.02053        -0.000156      0.006803     -0.001329
     -7.26220     -1.43593     -6.02053        -0.000145      0.005775     -0.000780
     -1.45244      4.37383     -6.02053        -0.001702      0.008039     -0.000380
     -7.26220      4.37383     -6.02053        -0.000079      0.006561     -0.000896
     -1.43593      1.45244     -3.61232         0.028458      0.031247      0.030579
     -7.24569      1.45244     -3.61232         0.006598      0.000988      0.000429
     -1.43593      7.26220     -3.61232         0.005373      0.001679     -0.000196
     -7.24569      7.26220     -3.61232         0.006594     -0.000430      0.000256
      1.46895     -1.45244     -8.42874         0.010833     -0.001763     -0.006819
     -4.34081     -1.45244     -8.42874         0.009190     -0.000425      0.001755
      1.46895      4.35732     -8.42874         0.007985      0.000708      0.000033
     -4.34081      4.35732     -8.42874         0.007153     -0.000630     -0.000650
      1.43593     -1.45244     -3.61232        -0.005453     -0.003041     -0.000005
     -4.37383     -1.45244     -3.61232        -0.006031      0.000280      0.000963
      1.43593      4.35732     -3.61232        -0.058827     -0.027298      0.035188
     -4.37383      4.35732     -3.61232        -0.005969     -0.002321     -0.000710
      4.34081     -4.35732     -8.42874        -0.000557      0.004030     -0.003608
     -1.46895     -4.35732     -8.42874        -0.004388      0.001224      0.001456
      4.34081      1.45244     -8.42874        -0.005499     -0.001353     -0.000604
     -1.46895      1.45244     -8.42874        -0.006021     -0.000316      0.000050
     -1.45244      4.34081     -1.20411        -0.081854      0.105363      0.071767
     -7.26220      4.34081     -1.20411         0.002439     -0.005594     -0.000940
     -1.45244     10.15057     -1.20411        -0.001191     -0.006638      0.000044
     -7.26220     10.15057     -1.20411         0.001014     -0.006826     -0.000074
      1.45244      1.43593     -6.02053         0.002958     -0.008637     -0.001818
     -4.35732      1.43593     -6.02053        -0.000664     -0.007127     -0.000818
      1.45244      7.24569     -6.02053         0.003007     -0.004332     -0.004598
     -4.35732      7.24569     -6.02053        -0.000961     -0.006702      0.000439
 -----------------------------------------------------------------------------------
    total drift:                               -0.019316     -0.008972      0.007571
```

## Frequencies at the wave vectors that the supercell holds, in THz

(0.500, 0.000, 0.000): 1.02 1.27 1.85 1.93 2.10 2.62 2.71 3.19 3.31 4.11 5.72 6.22 7.46 7.90 7.99 8.70 8.80 9.26

(0.000, 0.000, 0.500): 1.53 1.53 2.14 2.14 2.70 2.70 2.78 2.78 3.18 3.18 6.03 6.03 7.83 7.83 8.01 8.01 9.54 9.54

(0.500, 0.500, 0.000): 1.57 1.57 1.74 1.74 2.12 2.12 2.87 2.87 4.05 4.05 6.03 6.03 7.56 7.56 8.64 8.64 8.89 8.89
